# A search for the first reaction for F1-1: K3Na7Li8Si6O3F36

Its self-consistent runs, the preliminary ones and those for corrections included. Energies and band edges depend on the cutoff and k-points, and different programs and functionals share no zero
| Program | Functional | Cutoff (eV) | Cell | Å³/atom | k-points | Energy (eV) | Pressure (GPa) | Largest force (eV/Å) |
| --- | --- | --- | --- | --- | --- | --- | --- | --- |
| VASP | r2scan+rvv10 (spin) | 500 | Li1F1 | 8.176 | 20 | −13.27824 |  | 0.0000 |
| VASP | r2scan+rvv10 | 600 | Li1F1 | 7.865 | 16 | −13.28396 | 0.098 | 0.0000 |
| VASP | r2scan+rvv10 | 600 | Li1F1 | 7.865 | 56 | −13.28395 | −0.220 | 0.0000 |
| VASP | r2scan+rvv10 (spin) | 500 | Na1F1 | 12.387 | 16 | −12.08489 |  | 0.0000 |
| VASP | r2scan+rvv10 | 600 | Na1F1 | 11.807 | 10 | −12.09076 | −0.020 | 0.0000 |
| VASP | r2scan+rvv10 | 600 | Na1F1 | 11.807 | 35 | −12.09080 | 0.127 | 0.0000 |
| VASP | r2scan+rvv10 (spin) | 500 | Si3O6 | 12.652 | 13 | −88.07432 |  | 0.0494 |
| VASP | r2scan+rvv10 | 600 | Si3O6 | 12.206 | 7 | −88.09408 | −0.076 | 0.0245 |
| VASP | r2scan+rvv10 | 600 | Si3O6 | 12.206 | 27 | −88.09413 | −0.070 | 0.0245 |
| VASP | r2scan+rvv10 (spin) | 500 | K4Si2F12 | 13.793 | 8 | −145.88964 |  | 0.0927 |
| VASP | r2scan+rvv10 | 600 | K4Si2F12 | 13.277 | 6 | −145.90133 | 0.106 | 0.0074 |
| VASP | r2scan+rvv10 | 600 | K4Si2F12 | 13.277 | 21 | −145.90154 | 0.073 | 0.0069 |
| VASP | r2scan+rvv10 (spin) | 500 | Ba4F10 | 16.908 | 8 | −188.24522 |  | 0.0803 |
| VASP | r2scan+rvv10 (spin) | 600 | Ba4F10 | 16.628 | 12 | −188.27629 | −0.018 | 0.0041 |
| VASP | r2scan+rvv10 | 500 | Ba4F10 | 16.628 | 17 | −187.78175 |  | 0.1508 |
| VASP | r2scan+rvv10 (spin) | 500 | Ba4F10 | 16.628 | 17 | −188.26481 |  | 0.0233 |
| VASP | r2scan+rvv10 (spin) | 500 | Ba4F10 | 16.628 | 17 | −187.78175 |  | 0.1498 |
| VASP | r2scan+rvv10 (spin) | 500 | Ba4F10 | 16.628 | 17 | −188.26001 |  | 0.0326 |
| VASP | r2scan+rvv10 (spin) | 500 | Ba4F10 | 16.628 | 17 | −188.25924 |  | 0.0358 |
| VASP | r2scan+rvv10 (spin) | 500 | Ba4F10 | 16.628 | 17 | −188.26479 |  | 0.0203 |
| VASP | r2scan+rvv10 (spin) | 500 | Ba8F20 | 16.628 | 12 | −376.52258 |  | 0.0342 |
| VASP | r2scan+rvv10 (spin) | 600 | Ba4F10 | 16.628 | 42 | −188.26687 | −0.031 | 0.0600 |
| VASP | r2scan+rvv10 (spin) | 500 | Ba1F2 | 19.762 | 10 | −45.63153 |  | 0.0000 |
| VASP | r2scan+rvv10 | 600 | Ba1F2 | 19.520 | 8 | −45.62520 | 0.014 | 0.0000 |
| VASP | r2scan+rvv10 | 600 | Ba1F2 | 19.520 | 20 | −45.62528 | −0.003 | 0.0000 |
| VASP | r2scan+rvv10 (spin) | 500 | Ba4F8 | 17.914 | 10 | −182.44329 |  | 0.0223 |
| VASP | r2scan+rvv10 | 600 | Ba4F8 | 17.558 | 8 | −182.44201 | 0.010 | 0.0231 |
| VASP | r2scan+rvv10 | 600 | Ba4F8 | 17.558 | 28 | −182.44258 | −0.004 | 0.0231 |
| VASP | r2scan+rvv10 (spin) | 500 | Ba2F4 | 17.015 | 10 | −90.81487 |  | 0.0000 |
| VASP | r2scan+rvv10 | 600 | Ba2F4 | 16.470 | 8 | −90.82953 | 0.026 | 0.0000 |
| VASP | r2scan+rvv10 | 600 | Ba2F4 | 16.470 | 24 | −90.82941 | −0.010 | 0.0000 |
| VASP | r2scan+rvv10 (spin) | 500 | Ba1Li1F3 | 12.611 | 10 | −59.09642 |  | 0.0000 |
| VASP | r2scan+rvv10 | 600 | Ba1Li1F3 | 12.436 | 8 | −59.09704 | −0.006 | 0.0000 |
| VASP | r2scan+rvv10 | 600 | Ba1Li1F3 | 12.436 | 28 | −59.09820 | −0.016 | 0.0000 |
| VASP | r2scan+rvv10 (spin) | 500 | K4Na4Si4F24 | 13.726 | 6 | −270.50140 |  | 0.0888 |
| VASP | r2scan+rvv10 | 600 | K4Na4Si4F24 | 12.989 | 6 | −270.53371 | −0.015 | 0.0204 |
| VASP | r2scan+rvv10 | 600 | K4Na4Si4F24 | 12.989 | 16 | −270.53481 | −0.020 | 0.0191 |
